# Thermal expansion and heat capacity: RbVPo3, polymorph S5

The nominal charges in RbVPo3 are Rb +1, V +5 and Po -2.

DFT's structure of S5 here is the one relaxed without spin. The later calculation from the structure with moments replaces this one.

Thermal expansion and heat capacity of polymorph S5, from harmonic phonons in PET-MAD
| At 300 K | Value | Error bar | The bar covers |
| --- | --- | --- | --- |
| Volume expansion, first order (10⁻⁶/K) | 66.4 | ±50.5 | supercell, mesh and strain; the two theories; the overall force ratio to DFT |
| Volume expansion, quasi-harmonic over volume (10⁻⁶/K) | 116.4 | ±52.6 | the two theories; the fit's range; the overall force ratio to DFT |
| Grüneisen parameter, αBV/Cv | 0.74 | ±0.55 | supercell, mesh and strain; the two theories; the overall force ratio to DFT |
| Cp (J/(K mol of atoms)) | 25.15 | ±0.47 | supercell, mesh and strain; the expansion's bar |
| Vibrational entropy (J/(K mol of atoms)) | 52.91 | ±2.03 | supercell, mesh and strain; the overall force ratio to DFT |
| Static bulk modulus (GPa) | 11.7 | ±2.1 | supercell, mesh and strain; the overall force ratio to DFT |
| Bulk modulus, quasi-harmonic over volume (GPa) | 8.0 | ±1.5 | the fit's range; the overall force ratio to DFT |
| Cp (J/(g K)) | 0.165 | ±0.003 | supercell, mesh and strain; the expansion's bar |
| Debye temperature of the hot limit, from the mean square frequency (K) | 195 | not calculated | nothing |

Linear expansion of S5 at 300 K, to first order (10⁻⁶/K)
| Run | Along a | Along b | Along c | Least principal value | Middle | Greatest |
| --- | --- | --- | --- | --- | --- | --- |
| Main | 35.7 | −70.6 | 71.1 | −76.7 | 61.8 | 81.3 |
| Repeated with other settings | 21.6 | 10.6 | 27.0 | 2.9 | 16.5 | 45.1 |

Against temperature
| T (K) | Volume expansion, first order (10⁻⁶/K) | Volume expansion, quasi-harmonic over volume (10⁻⁶/K) | Cp, first order (J/(g K)) | Bulk modulus, quasi-harmonic over volume (GPa) |
| --- | --- | --- | --- | --- |
| 100 | 61.9 | 71.6 | 0.141 | 10.6 |
| 200 | 65.6 | 91.4 | 0.159 | 9.3 |
| 300 | 66.4 | 116.4 | 0.165 | 8.0 |

Sources of the error bar on the first-order volume expansion of S5, added in quadrature
| Source | Arithmetic | Change (10⁻⁶/K) |
| --- | --- | --- |
| supercell, mesh and strain | 64.53 − 66.38 | −1.85 |
| the two theories | 116.37 − 66.38 | 49.99 |
| the overall force ratio to DFT | 66.38 × (0.85²/0.81 − 1) | −7.17 |

Limits and warnings
No bar covers anharmonicity beyond the quasi-harmonic level or the functional's error. The test against DFT enters only as overall ratios of the forces in a fixed cell, and strains nothing, so the potential's error can be far over these bars, most of all in the bulk modulus.
The two runs' linear values differ by over half of their range, so the anisotropy isn't resolved.
For these phonons DFT's structure of S5 was relaxed afresh in PET-MAD, which changed it by 5.1% in volume and up to 0.45 Å in an atom's place. The phonons are those of the result, which can differ from the search's structure too.
With the force constants interpolated between the supercell's own wave vectors, S5 has imaginary modes down to 0.05i THz, which are left out of any sum that meets them. At q = (−1/9, −1/9, 2/9) in the conventional cell's reciprocal axes, interpolation gives 0.05i THz, and a supercell that holds that wave vector gives 0.11 THz. So that mode is an artefact of the interpolation.
In S5 46% of the rms force at 600 K isn't harmonic, so its values at that temperature and above are rough.
For Rb in S5 42% of the rms force isn't harmonic at 300 K, so that element's motion is rough from there.
No separate long-range electric term is added to the phonons, so the splitting of longitudinal from transverse optical modes is missing at Γ and rough near it.
Values above room temperature assume that the phase survives.

Potential
The potential here is PET-MAD (pet-mad-s v1.6.0), an open one that learned r²SCAN and covers these elements. It has no spin–orbit coupling, and no bar covers that. Po is given a mass of 208.98, and the heat and damage of radioactive decay are left out.

Wall time and hardware
The relaxation and the phonons at rest, under strain and at each volume, with their tests, in PET-MAD, for S5 (20 atoms in the cell): 403 s on 60 CPU cores, of which the potential used 32.


